# A search for the first reaction for F1-3: KTlV6Ag2Au2O18

Its self-consistent runs, the preliminary ones and those for corrections included. Energies and band edges depend on the cutoff and k-points, and different programs and functionals share no zero
| Program | Functional | Cutoff (eV) | Cell | Å³/atom | k-points | Energy (eV) | Pressure (GPa) | Largest force (eV/Å) |
| --- | --- | --- | --- | --- | --- | --- | --- | --- |
| VASP | r2scan+rvv10 (spin) | 500 | V4Ag4O12 | 12.446 | 9 | −245.12020 |  | 0.6026 |
| VASP | r2scan+rvv10 | 600 | V4Ag4O12 | 12.219 | 6 | −245.32517 | 0.113 | 0.0367 |
| VASP | r2scan+rvv10 | 600 | V4Ag4O12 | 12.219 | 33 | −245.32149 | 0.076 | 0.0368 |
| VASP | r2scan+rvv10 (spin) | 500 | Tl1Au3O6 | 14.588 | 14 | −239.27784 |  | 0.0894 |
| VASP | r2scan+rvv10 | 600 | Tl1Au3O6 | 14.120 | 10 | −239.34087 | −0.021 | 0.0240 |
| VASP | r2scan+rvv10 | 600 | Tl1Au3O6 | 14.120 | 12 | −239.34128 | 0.013 | 0.0030 |
| VASP | r2scan+rvv10 | 600 | Tl1Au3O6 | 14.120 | 46 | −239.34119 | −0.006 | 0.0047 |
| VASP | r2scan+rvv10 (spin) | 500 | K2V6O16 | 13.277 | 9 | −264.77650 |  | 0.9135 |
| VASP | r2scan+rvv10 | 600 | K2V6O16 | 12.805 | 6 | −264.98986 | −0.009 | 0.0389 |
| VASP | r2scan+rvv10 | 600 | K2V6O16 | 12.805 | 26 | −264.98995 | −0.016 | 0.0389 |
| VASP | r2scan+rvv10 (spin) | 500 | K3V5O14 | 14.844 | 8 | −240.78614 |  | 0.8259 |
| VASP | r2scan+rvv10 | 600 | K3V5O14 | 14.301 | 6 | −240.95703 | −0.049 | 0.0113 |
| VASP | r2scan+rvv10 | 600 | K3V5O14 | 14.301 | 16 | −240.95821 | −0.032 | 0.0108 |
| VASP | r2scan+rvv10 (spin) | 500 | V5Tl3O14 | 15.315 | 8 | −367.34995 |  | 0.7893 |
| VASP | r2scan+rvv10 | 600 | V5Tl3O14 | 14.721 | 4 | −367.53461 | 0.025 | 0.0204 |
| VASP | r2scan+rvv10 | 600 | V5Tl3O14 | 14.721 | 16 | −367.53410 | −0.063 | 0.0209 |
| VASP | r2scan+rvv10 (spin) | 500 | V4Ag2O11 | 11.955 | 12 | −200.69829 |  | 0.8824 |
| VASP | r2scan+rvv10 | 600 | V4Ag2O11 | 11.699 | 12 | −200.87329 | −0.044 | 0.0065 |
| VASP | r2scan+rvv10 | 600 | V4Ag2O11 | 11.699 | 51 | −200.87361 | −0.086 | 0.0062 |
| VASP | r2scan+rvv10 (spin) | 500 | V4Ag2O11 | 11.699 | 17 | −200.75972 |  | 0.0136 |
| VASP | r2scan+rvv10 | 500 | V4Ag2O11 | 11.699 | 17 | −200.75972 |  | 0.0140 |
| VASP | r2scan+rvv10 | 600 | V4Ag2O11 | 11.699 | 39 | −200.87349 | −0.094 | 0.0065 |
| VASP | r2scan+rvv10 (spin) | 500 | V6Tl2O16 | 13.567 | 9 | −349.12709 |  | 0.8742 |
| VASP | r2scan+rvv10 | 600 | V6Tl2O16 | 13.100 | 6 | −349.34613 | −0.027 | 0.0093 |
| VASP | r2scan+rvv10 | 600 | V6Tl2O16 | 13.100 | 24 | −349.34712 | −0.021 | 0.0061 |
| VASP | r2scan+rvv10 (spin) | 500 | K2V4Ag2O12 | 14.978 | 9 | −230.82541 |  | 0.5383 |
| VASP | r2scan+rvv10 | 600 | K2V4Ag2O12 | 14.632 | 6 | −231.00873 | −0.020 | 0.0305 |
| VASP | r2scan+rvv10 | 600 | K2V4Ag2O12 | 14.632 | 24 | −231.00840 | −0.026 | 0.0310 |
| VASP | r2scan+rvv10 (spin) | 500 | V4Tl2Ag2O12 | 15.584 | 8 | −315.20590 |  | 0.5841 |
| VASP | r2scan+rvv10 | 600 | V4Tl2Ag2O12 | 15.093 | 6 | −315.42587 | 0.046 | 0.0218 |
| VASP | r2scan+rvv10 | 600 | V4Tl2Ag2O12 | 15.093 | 24 | −315.42715 | 0.036 | 0.0207 |
| VASP | r2scan+rvv10 | 600 | O1H2 | 650.000 | 1 | −15.06425 | −0.002 | 0.0013 |
| VASP | r2scan+rvv10 | 600 | O1H2 | 650.000 | 1 | −15.06427 | −0.002 | 0.0012 |
| VASP | r2scan+rvv10 (spin) | 500 | H24O12 | 7.553 | 6 | −189.25167 |  | 0.1471 |
| VASP | r2scan+rvv10 | 600 | H24O12 | 7.623 | 6 | −189.36404 | 0.038 | 0.0119 |
| VASP | r2scan+rvv10 | 600 | H24O12 | 7.623 | 16 | −189.36406 | −0.232 | 0.0119 |
| VASP | r2scan+rvv10 (spin) | 500 | H24O12 | 7.799 | 6 | −189.14530 |  | 0.1302 |
| VASP | r2scan+rvv10 | 600 | H24O12 | 7.701 | 6 | −189.29033 | 0.054 | 0.0072 |
| VASP | r2scan+rvv10 | 600 | H24O12 | 7.701 | 18 | −189.29000 | −0.189 | 0.0077 |
| VASP | r2scan+rvv10 (spin) | 500 | H8O4 | 6.227 | 12 | −63.04217 |  | 0.1829 |
| VASP | r2scan+rvv10 | 600 | H8O4 | 6.065 | 12 | −63.09342 | 0.128 | 0.0228 |
| VASP | r2scan+rvv10 | 600 | H8O4 | 6.065 | 40 | −63.09322 | −0.156 | 0.0229 |
| VASP | r2scan+rvv10 (spin) | 500 | Tl4H12O12 | 9.844 | 6 | −348.25441 |  | 0.1279 |
| VASP | r2scan+rvv10 | 600 | Tl4H12O12 | 9.766 | 6 | −348.31060 | −0.012 | 0.0097 |
| VASP | r2scan+rvv10 | 600 | Tl4H12O12 | 9.766 | 16 | −348.31247 | −0.122 | 0.0098 |
| VASP | r2scan+rvv10 (spin) | 500 | Ag1Au7 | 17.760 | 8 | −364.59059 |  | 0.0000 |
| VASP | r2scan+rvv10 | 600 | Ag1Au7 | 17.318 | 8 | −364.68703 | −0.033 | 0.0000 |
| VASP | r2scan+rvv10 (spin) | 500 | Ag1Au7 | 17.318 | 16 | −364.86104 |  | 0.0000 |
| VASP | r2scan+rvv10 | 500 | Ag1Au7 | 17.318 | 16 | −364.86104 |  | 0.0000 |
| VASP | r2scan+rvv10 | 600 | Ag1Au7 | 17.318 | 20 | −364.96499 | −0.861 | 0.0000 |
| VASP | r2scan+rvv10 (spin) | 500 | V6Ag2O16 | 12.396 | 8 | −278.84532 |  | 0.8063 |
| VASP | r2scan+rvv10 | 600 | V6Ag2O16 | 12.107 | 8 | −279.06996 | 0.001 | 0.0063 |
| VASP | r2scan+rvv10 | 600 | V6Ag2O16 | 12.107 | 36 | −279.07089 | −0.020 | 0.0052 |
| VASP | r2scan+rvv10 (spin) | 500 | V6Ag2O16 | 12.107 | 18 | −278.92003 |  | 0.0214 |
| VASP | r2scan+rvv10 | 500 | V6Ag2O16 | 12.107 | 18 | −278.92004 |  | 0.0209 |
| VASP | r2scan+rvv10 | 600 | V6Ag2O16 | 12.107 | 28 | −279.07045 | −0.017 | 0.0051 |
| VASP | r2scan+rvv10 (spin) | 500 | K4H36O20 | 9.516 | 6 | −341.14071 |  | 0.2480 |
| VASP | r2scan+rvv10 | 600 | K4H36O20 | 8.721 | 5 | −341.57196 | −0.006 | 0.0092 |
| VASP | r2scan+rvv10 | 600 | K4H36O20 | 8.721 | 20 | −341.57396 | −0.171 | 0.0108 |
| VASP | r2scan+rvv10 (spin) | 500 | K4V4O12 | 15.663 | 8 | −216.45927 |  | 0.6091 |
| VASP | r2scan+rvv10 | 600 | K4V4O12 | 15.178 | 6 | −216.59902 | −0.028 | 0.0071 |
| VASP | r2scan+rvv10 | 600 | K4V4O12 | 15.178 | 22 | −216.59819 | −0.029 | 0.0096 |
| VASP | r2scan+rvv10 (spin) | 500 | K2V8O21 | 12.804 | 6 | −342.68964 |  | 0.9098 |
| VASP | r2scan+rvv10 | 600 | K2V8O21 | 12.558 | 6 | −342.93001 | −0.016 | 0.0322 |
| VASP | r2scan+rvv10 | 600 | K2V8O21 | 12.558 | 20 | −342.92991 | −0.035 | 0.0319 |
